# Searches of neighbouring compositions: K4TaNbVSbO12

DFT here is VASP in r²SCAN+rVV10. “The potential” is a learned interatomic potential.

The lowest states of the two searches for K5TaNbVSb2O15, in the potential:
group  atoms  Å³/atom  meV/atom
Cm        50    12.23       0.0
Cm        50    12.23       0.2
Cm        50    12.23       0.4
Cm        50    12.23       1.9
Cm        50    12.24       2.1
P1        50    12.28       4.2
P1        50    12.27       4.6
P1        50    12.27       6.7
P1        50    12.27       6.7
P1        50    12.27       6.8
P1        50    12.27       6.8
P1        50    12.27       7.0

The lowest of them:
Cm; a 39.384, b 5.589, c 5.615, α 90.0, β 98.2, γ 90.0
K 2a 0.998 0.500 0.503
K 2a 0.600 0.000 0.604
K 2a 0.700 0.000 0.692
K 2a 0.797 0.000 0.790
K 2a 0.897 0.000 0.901
K 2a 0.998 0.000 0.003
K 2a 0.600 0.500 0.103
K 2a 0.700 0.500 0.193
K 2a 0.797 0.500 0.290
K 2a 0.897 0.500 0.402
Ta 2a 0.651 0.500 0.653
Ta 2a 0.948 0.500 0.952
Nb 2a 0.549 0.000 0.054
Nb 2a 0.846 0.000 0.349
V 2a 0.748 0.000 0.194
V 2a 0.749 0.500 0.694
Sb 2a 0.650 0.000 0.154
Sb 2a 0.948 0.000 0.452
Sb 2a 0.549 0.500 0.554
Sb 2a 0.846 0.500 0.850
O 2a 0.999 0.500 0.003
O 2a 0.600 0.000 0.104
O 2a 0.701 0.000 0.218
O 2a 0.796 0.000 0.306
O 2a 0.897 0.000 0.402
O 4b 0.549 0.250 0.804
O 4b 0.651 0.249 0.905
O 4b 0.748 0.234 0.011
O 4b 0.846 0.249 0.100
O 4b 0.948 0.250 0.202
O 2a 0.998 0.000 0.503
O 2a 0.600 0.500 0.605
O 2a 0.701 0.500 0.712
O 2a 0.796 0.500 0.813
O 2a 0.897 0.500 0.901
O 4b 0.549 0.750 0.304
O 4b 0.650 0.749 0.404
O 4b 0.749 0.735 0.511
O 4b 0.846 0.749 0.600
O 4b 0.948 0.750 0.702
K has 12 O at 2.67–2.95 Å; Ta has 6 O at 1.98–1.99 Å; Nb has 6 O at 1.96–1.99 Å; V has 4 O at 1.67–1.90 Å; Sb has 6 O at 1.97–1.98 Å.

The lowest states of the two searches for K5TaNbV2SbO15, in the potential:
group  atoms  Å³/atom  meV/atom
Cm        50    12.22       0.0
Cm        50    12.22       1.1
Cm        50    12.23       1.1
P1        50    12.22       1.1
Cm        50    12.24       1.7
Cm        50    12.22       2.0
Pc        50    12.28       3.3
Pc        50    12.26       3.4
P1        50    12.27       3.5
P1        50    12.27       3.5
P1        50    12.27       3.6
P1        50    12.26       4.2

The lowest of them:
Cm; a 38.767, b 5.619, c 5.672, α 90.0, β 98.4, γ 90.0
K 2a 0.054 0.500 0.040
K 2a 0.151 0.500 0.131
K 2a 0.248 0.500 0.241
K 2a 0.349 0.500 0.353
K 2a 0.451 0.500 0.452
K 2a 0.054 0.000 0.542
K 2a 0.151 0.000 0.630
K 2a 0.248 0.000 0.740
K 2a 0.349 0.000 0.854
K 2a 0.451 0.000 0.950
Ta 2a 0.004 0.000 0.988
Ta 2a 0.400 0.000 0.404
Nb 2a 0.002 0.500 0.486
Nb 2a 0.297 0.500 0.800
V 2a 0.102 0.500 0.545
V 2a 0.197 0.500 0.643
V 2a 0.103 0.000 0.048
V 2a 0.199 0.000 0.143
Sb 2a 0.400 0.500 0.905
Sb 2a 0.297 0.000 0.301
O 2a 0.056 0.500 0.570
O 2a 0.151 0.500 0.672
O 2a 0.247 0.500 0.759
O 2a 0.349 0.500 0.856
O 2a 0.452 0.500 0.960
O 4b 0.004 0.750 0.761
O 4b 0.103 0.267 0.364
O 4b 0.198 0.267 0.461
O 4b 0.298 0.751 0.053
O 4b 0.401 0.751 0.157
O 2a 0.055 0.000 0.069
O 2a 0.151 0.000 0.170
O 2a 0.246 0.000 0.266
O 2a 0.349 0.000 0.355
O 2a 0.452 0.000 0.459
O 4b 0.004 0.251 0.263
O 4b 0.103 0.768 0.865
O 4b 0.199 0.767 0.961
O 4b 0.298 0.250 0.552
O 4b 0.401 0.250 0.655
K has 12 O at 2.60–3.07 Å; Ta has 6 O at 1.90–2.11 Å; Nb has 6 O at 1.89–2.10 Å; V has 4 O at 1.67–1.94 Å; Sb has 6 O at 1.96–2.00 Å.

The lowest states of the two searches for K5TaNb2VSbO15, in the potential:
group  atoms  Å³/atom  meV/atom
Pm        50    12.39       0.0
Pm        50    12.39       0.0
Pm        50    12.38       0.7
Pm        50    12.42       0.8
Pm        50    12.41       1.0
Cm        50    12.38       1.2
P1        50    12.46       3.1
P1        50    12.44       3.3
P1        50    12.43       3.5
P1        50    12.44       3.5
P1        50    12.44       3.7
P1        50    12.44       3.8

The lowest of them:
Pm; a 5.655, b 5.625, c 19.481, α 90.0, β 90.0, γ 90.0
K 1b 0.005 0.500 0.001
K 1b 0.999 0.500 0.799
K 1b 0.986 0.500 0.597
K 1b 0.988 0.500 0.404
K 1b 0.000 0.500 0.203
K 1a 0.504 0.000 0.001
K 1a 0.498 0.000 0.799
K 1a 0.486 0.000 0.597
K 1a 0.487 0.000 0.404
K 1a 0.500 0.000 0.203
Ta 1b 0.485 0.500 0.304
Ta 1a 0.004 0.000 0.900
Nb 1b 0.479 0.500 0.696
Nb 1b 0.504 0.500 0.101
Nb 1a 0.979 0.000 0.697
Nb 1a 0.984 0.000 0.306
V 1b 0.444 0.500 0.500
V 1a 0.944 0.000 0.502
Sb 1b 0.504 0.500 0.899
Sb 1a 0.004 0.000 0.102
O 1b 0.505 0.500 0.000
O 1b 0.508 0.500 0.798
O 1b 0.514 0.500 0.595
O 1b 0.515 0.500 0.407
O 1b 0.507 0.500 0.203
O 2c 0.254 0.250 0.899
O 2c 0.260 0.251 0.696
O 2c 0.262 0.267 0.500
O 2c 0.259 0.251 0.305
O 2c 0.255 0.251 0.102
O 1a 0.005 0.000 0.001
O 1a 0.007 0.000 0.798
O 1a 0.015 0.000 0.594
O 1a 0.013 0.000 0.406
O 1a 0.007 0.000 0.203
O 2c 0.755 0.751 0.899
O 2c 0.760 0.751 0.696
O 2c 0.762 0.767 0.501
O 2c 0.758 0.750 0.305
O 2c 0.754 0.750 0.102
K has 12 O at 2.66–3.00 Å; Ta has 6 O at 1.90–2.09 Å; Nb has 6 O at 1.87–2.13 Å; V has 4 O at 1.67–1.92 Å; Sb has 6 O at 1.96–2.00 Å.

The lowest states of the two searches for K5Ta2NbVSbO15, in the potential:
group  atoms  Å³/atom  meV/atom
Pm        50    12.37       0.0
Pm        50    12.36       0.7
P1        50    12.36       1.3
P1        50    12.38       1.8
Pm        50    12.36       1.8
Pm        50    12.36       1.8
Cm        50    12.35       2.5
Pm        50    12.38       3.3
P1        50    12.39       3.3
P1        50    12.39       3.4
Pc        50    12.39       3.5
P1        50    12.38       4.2

The lowest of them:
Pm; a 5.649, b 5.620, c 19.488, α 90.0, β 90.0, γ 90.0
K 1b 0.013 0.500 0.996
K 1b 0.014 0.500 0.803
K 1b 0.001 0.500 0.602
K 1b 0.996 0.500 0.400
K 1b 0.001 0.500 0.197
K 1a 0.513 0.000 0.996
K 1a 0.513 0.000 0.803
K 1a 0.500 0.000 0.602
K 1a 0.496 0.000 0.399
K 1a 0.500 0.000 0.197
Ta 1b 0.497 0.500 0.500
Ta 1a 0.016 0.000 0.704
Ta 1a 0.996 0.000 0.299
Ta 1a 0.015 0.000 0.096
Nb 1b 0.516 0.500 0.703
Nb 1b 0.516 0.500 0.095
V 1b 0.557 0.500 0.899
V 1a 0.056 0.000 0.900
Sb 1b 0.496 0.500 0.298
Sb 1a 0.996 0.000 0.501
O 1b 0.488 0.500 0.995
O 1b 0.487 0.500 0.806
O 1b 0.495 0.500 0.602
O 1b 0.495 0.500 0.399
O 1b 0.494 0.500 0.197
O 2c 0.739 0.733 0.900
O 2c 0.742 0.749 0.704
O 2c 0.746 0.750 0.501
O 2c 0.746 0.750 0.298
O 2c 0.742 0.750 0.095
O 1a 0.986 0.000 0.993
O 1a 0.987 0.000 0.805
O 1a 0.993 0.000 0.602
O 1a 0.996 0.000 0.400
O 1a 0.993 0.000 0.197
O 2c 0.239 0.233 0.900
O 2c 0.243 0.250 0.704
O 2c 0.246 0.250 0.501
O 2c 0.246 0.250 0.298
O 2c 0.242 0.249 0.096
K has 12 O at 2.67–2.98 Å; Ta has 6 O at 1.90–2.09 Å; Nb has 6 O at 1.89–2.10 Å; V has 4 O at 1.67–1.91 Å; Sb has 6 O at 1.96–2.00 Å.

The lowest states of the two searches for K6TaNbV2Sb2O18, in the potential:
group  atoms  Å³/atom  meV/atom
P1        60    12.21       0.0
P1        60    12.23       0.7
P1        60    12.23       0.9
P1        60    12.23       1.4
P1        60    12.22       1.5
P1        60    12.22       2.6
P1        60    12.28       5.3
P1        60    12.21       5.5
P1        60    12.29       5.8
P1        60    12.24       5.9
P1        60    12.29       6.1
P1        60    12.22       6.4

The lowest of them:
P1; a 7.940, b 9.562, c 11.088, α 74.2, β 89.8, γ 65.7
K 0.502 0.739 0.496
K 0.674 0.403 0.826
K 0.511 0.738 0.995
K 0.344 0.077 0.665
K 0.178 0.403 0.825
K 0.344 0.072 0.163
K 0.175 0.407 0.331
K 0.009 0.736 0.996
K 0.840 0.072 0.163
K 0.010 0.736 0.497
K 0.836 0.077 0.665
K 0.668 0.407 0.329
Ta 0.424 0.402 0.073
Ta 0.086 0.077 0.411
Nb 0.757 0.734 0.739
Nb 0.762 0.727 0.259
V 0.454 0.403 0.585
V 0.629 0.053 0.926
V 0.122 0.054 0.930
V 0.954 0.388 0.588
Sb 0.252 0.743 0.744
Sb 0.922 0.404 0.074
Sb 0.260 0.730 0.253
Sb 0.585 0.080 0.413
O 0.669 0.918 0.070
O 0.655 0.928 0.830
O 0.499 0.748 0.746
O 0.330 0.579 0.655
O 0.837 0.575 0.158
O 0.836 0.575 0.909
O 0.502 0.745 0.240
O 0.672 0.405 0.074
O 0.830 0.577 0.658
O 0.319 0.073 0.914
O 0.492 0.263 0.726
O 0.668 0.912 0.579
O 0.334 0.573 0.414
O 0.335 0.577 0.156
O 0.171 0.404 0.074
O 0.999 0.235 0.986
O 0.495 0.251 0.492
O 0.504 0.241 0.241
O 0.149 0.410 0.578
O 0.334 0.078 0.412
O 0.499 0.241 0.985
O 0.002 0.745 0.241
O 0.169 0.911 0.075
O 0.335 0.578 0.909
O 0.995 0.254 0.732
O 0.994 0.251 0.493
O 0.836 0.077 0.412
O 0.668 0.911 0.328
O 0.157 0.919 0.830
O 0.167 0.915 0.579
O 0.827 0.074 0.912
O 0.999 0.746 0.746
O 0.170 0.910 0.325
O 0.659 0.412 0.577
O 0.833 0.576 0.411
O 0.004 0.241 0.242
K has 12 O at 2.68–2.94 Å; Ta has 6 O at 1.93–2.01 Å; Nb has 5 or 6 O at 1.81–2.21 Å, not counting longer bonds; V has 3 or 4 O at 1.65–1.96 Å, not counting longer bonds; Sb has 6 O at 1.90–2.13 Å.

The lowest states of the two searches for K6TaNb2VSb2O18, in the potential:
group  atoms  Å³/atom  meV/atom
Cm        60    12.38       0.0
Cm        60    12.38       0.6
P1        60    12.38       0.7
P1        60    12.37       1.1
P1        60    12.31       1.1
P1        60    12.37       1.2
P1        60    12.38       1.7
P1        60    12.30       2.6
P1        60    12.30       2.6
P1        60    12.30       2.8
P1        60    12.30       2.9
P1        60    12.33       4.0

The lowest of them:
Cm; a 11.195, b 11.179, c 13.111, α 90.0, β 115.2, γ 90.0
K 2a 0.332 0.500 0.152
K 4b 0.085 0.746 0.151
K 4b 0.752 0.752 0.486
K 2a 0.499 0.500 0.485
K 2a 0.167 0.500 0.821
K 2a 0.005 0.500 0.485
K 2a 0.669 0.500 0.817
K 4b 0.917 0.253 0.819
K 2a 0.840 0.500 0.150
Ta 2a 0.167 0.500 0.313
Ta 2a 0.667 0.500 0.311
Nb 4b 0.245 0.741 0.987
Nb 4b 0.077 0.261 0.653
V 2a 0.811 0.500 0.637
V 2a 0.977 0.500 0.973
Sb 4b 0.921 0.750 0.320
Sb 2a 0.337 0.500 0.652
Sb 2a 0.503 0.500 0.983
O 4b 0.132 0.374 0.987
O 4b 0.840 0.748 0.154
O 4b 0.046 0.374 0.321
O 2a 0.091 0.500 0.156
O 4b 0.796 0.624 0.322
O 4b 0.298 0.374 0.321
O 2a 0.929 0.500 0.832
O 4b 0.048 0.124 0.321
O 2a 0.256 0.500 0.488
O 4b 0.724 0.383 0.654
O 4b 0.006 0.751 0.487
O 4b 0.966 0.125 0.655
O 4b 0.965 0.377 0.656
O 2a 0.758 0.500 0.492
O 2a 0.588 0.500 0.151
O 4b 0.215 0.627 0.655
O 4b 0.174 0.753 0.820
O 4b 0.631 0.623 0.986
O 2a 0.420 0.500 0.818
O 4b 0.888 0.381 0.987
O 4b 0.882 0.126 0.987
K has 12 O at 2.72–2.88 Å; Ta has 6 O at 1.86–2.15 Å; Nb has 5 O at 1.81–2.00 Å, not counting longer bonds; V has 3 O at 1.70–1.73 Å, not counting longer bonds; Sb has 6 O at 1.94–2.00 Å.
